# The study of a defect for F1-1: Rb3Li2Tl2Ag2Sb9O27

Its self-consistent runs, the preliminary ones and those for corrections included. Energies and band edges depend on the cutoff and k-points, and different programs and functionals share no zero. A gap that is reported also takes in k-points off these meshes
| Program | Functional | Cutoff (eV) | Cell | Å³/atom | k-points | Energy (eV) | Band edges on its mesh (eV) | Pressure (GPa) | Largest force (eV/Å) |
| --- | --- | --- | --- | --- | --- | --- | --- | --- | --- |
| Our DFT code | r2scan+rvv10 | 500 | Rb3Li2Tl2Ag2Sb9O27 | 14.246 | 10 | −122169.91200 | 7.8457 9.4803 | −0.619 | 0.0841 |
| Our DFT code | r2scan+rvv10 | 500 | Rb3Li2Tl2Ag2Sb9O27 | 14.194 | 10 | −122169.91824 | 7.8963 9.5594 | −0.005 | 0.0036 |
| Our DFT code | r2scan+rvv10 | 500 | Rb3Li2Tl2Ag2Sb9O27 | 14.194 | 38 | −122169.91853 | 7.8962 9.5594 | −0.005 | 0.0036 |
| Our DFT code | r2scan (the frozen core as stored) | 500 | Rb3Li2Tl2Ag2Sb9O27 | 14.194 | 10 | −122209.10363 | 7.9124 9.6048 | 1.218 | 0.0327 |
| Our DFT code | r2scan (the frozen core as stored) | 500 | Rb3Li2Tl2Ag2Sb9O27 | 14.194 | 38 | −122209.10391 | 7.9123 9.6048 | 1.218 | 0.0326 |
| Our DFT code | r2scan (the frozen core as stored) | 500 | Rb3Li2Tl2Ag2Sb9O27 | 14.194 | 38 | −122209.10391 | 7.9123 9.6048 |  |  |
| Our DFT code | hse06 (the frozen core as stored) | 500 | Rb3Li2Tl2Ag2Sb9O27 | 14.194 | 6 | −122006.06302 | 7.0307 9.8194 |  |  |
| Our DFT code | r2scan (the frozen core as stored) | 500 | Rb3Li2Tl2Ag2Sb9O27 | 14.194 | 19 | −122209.10398 | 7.9123 9.6048 | 1.218 | 0.0326 |
| VASP | r2scan | 420 | Rb3Li2Tl2Ag2Sb9O27 | 14.194 | 19 | −656.05455 |  | −0.614 | 0.0862 |
| VASP | r2scan+rvv10 | 420 | Rb3Li2Tl2Ag2Sb9O27 | 14.194 | 19 | −647.78785 |  | −1.626 | 0.0633 |
| Our DFT code | r2scan | 500 | Rb3Li2Tl2Ag2Sb9O27 | 14.194 | 10 | −122209.16389 | 7.9127 9.6056 | 1.211 | 0.0335 |
| Our DFT code | r2scan | 500 | Rb3Li2Tl2Ag2Sb9O27 | 14.194 | 38 | −122209.16417 | 7.9126 9.6056 | 1.211 | 0.0334 |
| Our DFT code | r2scan | 500 | Rb3Li2Tl2Ag2Sb9O27 | 14.194 | 10 | −122209.16389 | 7.9127 9.6056 |  |  |
| Our DFT code | r2scan | 500 | Rb3Li2Tl2Ag2Sb9O27 | 14.194 | 18 | −122209.16422 | 7.9126 9.6056 |  |  |
| VASP | r2scan+rvv10 | 420 | Ag1 | 17.278 | 104 | −21.03347 |  | −1.804 | 0.0000 |
| VASP | r2scan+rvv10 | 420 | Li1 | 21.007 | 104 | −2.31585 |  | 0.018 | 0.0000 |
| VASP | r2scan+rvv10 | 420 | Rb1 | 94.471 | 35 | −13.64191 |  | −0.075 | 0.0000 |
| VASP | r2scan+rvv10 | 420 | Sb2 | 31.584 | 111 | −51.07742 |  | −0.519 | 0.0882 |
| VASP | r2scan+rvv10 | 420 | Tl2 | 30.055 | 95 | −105.62103 |  | −0.894 | 0.0000 |
| Our DFT code | r2scan+rvv10 (spin) | 500 | Li4Sb4O12 | 10.848 | 16 | −33634.63390 | 6.7631 9.8881 | −1.706 | 0.0719 |
| Our DFT code | r2scan+rvv10 | 500 | Li4Sb4O12 | 10.710 | 12 | −33634.64942 | 6.9320 10.1510 | −0.035 | 0.0173 |
| Our DFT code | r2scan+rvv10 | 500 | Li4Sb4O12 | 10.710 | 42 | −33634.64967 | 6.9319 10.1510 | −0.035 | 0.0172 |
| Our DFT code | r2scan+rvv10 (spin) | 500 | Rb2Sb2O6 | 16.749 | 15 | −22959.07231 | 5.0677 8.4713 | −1.726 | 0.0961 |
| Our DFT code | r2scan+rvv10 | 500 | Rb2Sb2O6 | 16.318 | 9 | −22959.09725 | 5.3345 8.8301 | 0.080 | 0.0137 |
| Our DFT code | r2scan+rvv10 | 500 | Rb2Sb2O6 | 16.318 | 43 | −22959.09732 | 5.3361 8.8301 | 0.080 | 0.0137 |
| Our DFT code | r2scan+rvv10 (spin) | 500 | Rb4Sb8O22 | 15.872 | 9 | −77586.18452 | 5.1529 7.8839 | −1.889 | 0.1336 |
| Our DFT code | r2scan+rvv10 | 500 | Rb4Sb8O22 | 15.610 | 6 | −77586.23662 | 5.3324 8.2043 | 0.015 | 0.0128 |
| Our DFT code | r2scan+rvv10 | 500 | Rb4Sb8O22 | 15.610 | 24 | −77586.23712 | 5.3424 8.2042 | 0.015 | 0.0127 |
| Our DFT code | r2scan+rvv10 (spin) | 500 | Tl4Sb4O16 | 12.644 | 13 | −80891.88231 | 8.3715 9.0071 | −2.314 | 0.1354 |
| Our DFT code | r2scan+rvv10 | 500 | Tl4Sb4O16 | 12.483 | 13 | −80891.91578 | 8.5708 9.3061 | −0.025 | 0.0256 |
| Our DFT code | r2scan+rvv10 | 500 | Tl4Sb4O16 | 12.483 | 46 | −80891.92060 | 8.5735 9.3061 | −0.008 | 0.0262 |
| Our DFT code | r2scan+rvv10 (spin) | 500 | Tl2Sb2O6 | 18.069 | 15 | −39313.11281 | 6.0052 8.8809 | −1.453 | 0.0935 |
| Our DFT code | r2scan+rvv10 | 500 | Tl2Sb2O6 | 17.204 | 8 | −39313.14241 | 6.7333 9.4941 | 0.016 | 0.0109 |
| Our DFT code | r2scan+rvv10 | 500 | Tl2Sb2O6 | 17.207 | 9 | −39313.14198 | 6.7265 9.5412 | 0.015 | 0.0038 |
| Our DFT code | r2scan+rvv10 | 500 | Tl2Sb2O6 | 17.207 | 43 | −39313.14185 | 6.7265 9.4812 | 0.015 | 0.0037 |

Its other runs
| Program | Run | Functional | Cutoff or basis | Atoms | k-mesh | Charge | Energy (eV) | Levels round the gap (eV) |
| --- | --- | --- | --- | --- | --- | --- | --- | --- |
| VASP | supercell | pbesol | 300 eV | 90 | one point |  | −523.53769 | 3.859 3.951 5.426 5.639 |
| VASP | supercell | pbesol | 300 eV | 89 | one point | -1 | −515.98620 | 3.669 3.866 5.278 5.574 |
| VASP | supercell | pbesol | 300 eV | 89 | one point | -1 | −515.98695 | 3.680 3.876 5.277 5.571 |
| VASP | supercell | pbesol | 300 eV | 89 | one point | -1 | −515.76809 | 3.478 3.711 5.312 5.591 |
| VASP | supercell | pbesol | 300 eV | 89 | one point | -1 | −515.98759 | 3.680 3.876 5.278 5.571 |
| VASP | supercell | pbesol | 300 eV | 89 | one point | +1 | −523.05222 | 3.350 3.398 3.444 5.249 |
| VASP | supercell | pbesol | 300 eV | 89 | one point | +1 | −523.05174 | 3.350 3.400 3.445 5.246 |
| VASP | supercell | pbesol | 300 eV | 89 | one point | +1 | −523.05150 | 3.349 3.399 3.443 5.249 |
| VASP | supercell | pbesol | 300 eV | 89 | one point |  | −519.66192 | 3.366 3.403 5.238 5.534; 3.391 3.460 3.554 5.248 |
| VASP | supercell | pbesol | 300 eV | 89 | one point |  | −519.66238 | 3.371 3.404 5.237 5.533; 3.391 3.468 3.563 5.248 |
| VASP | supercell | r2scan+rvv10 | 420 eV | 90 | one point |  | −1295.58899 | 3.512 3.597 5.645 5.883 |
| VASP | supercell | r2scan+rvv10 | 420 eV | 89 | one point | -1 | −1270.12947 | 3.333 3.522 5.501 5.853 |
| VASP | supercell | r2scan+rvv10 | 420 eV | 89 | one point |  | −1273.47170 | 2.978 3.023 5.456 5.805; 3.022 3.153 3.250 5.469 |
| VASP | supercell distorted for a carrier | pbesol | 300 eV | 89 | one point | -1 | −515.72493 | 3.591 4.460 5.237 5.591 |
| VASP | supercell distorted for a carrier | pbesol | 300 eV | 89 | one point | -1 | −515.71042 | 3.596 4.474 5.237 5.590 |
| VASP | supercell distorted for a carrier | pbesol | 300 eV | 89 | one point | -1 | −515.33361 | 3.873 4.345 5.256 5.529 |
| VASP | supercell distorted for a carrier | pbesol | 300 eV | 89 | one point | -1 | −515.72123 | 3.588 4.464 5.237 5.590 |
| VASP | supercell distorted for a carrier | r2scan+rvv10 | 420 eV | 89 | one point | -1 | −1269.70851 | 3.269 4.398 5.427 5.882 |
| VASP | supercell | pbesol | 300 eV | 89 | one point | -1 | −515.98777 | 3.666 3.910 5.277 5.576 |
